# A pull to the peak of the stress for S4: Yb2Os3S8O24

Its self-consistent runs, the preliminary ones and those for corrections included. Energies and band edges depend on the program, functional, cutoff and k-points. A gap that is reported also takes in k-points off these meshes. This build of our DFT code has its own zero of energy, so its totals and levels can't be compared with an earlier build's, and its gaps can differ too
| Program | Functional | Cutoff (eV) | Cell | Å³/atom | k-points | Energy (eV) | Band edges on its mesh (eV) | Pressure (GPa) | Largest force (eV/Å) |
| --- | --- | --- | --- | --- | --- | --- | --- | --- | --- |
| Our DFT code | r2scan+rvv10 (spin) | 500 | Yb2Os3S8O24 | 13.864 | 14 | −246.28946 | −5.9329 −5.9230 | 0.167 | 0.5103 |
| Our DFT code | r2scan+rvv10 (spin) | 500 | Yb2Os3S8O24 | 13.815 | 50 | −246.31508 | −5.9370 −5.9319 | −0.004 | 0.0105 |
| Our DFT code | r2scan+rvv10 (spin) | 500 | Yb2Os3S8O24 | 13.815 | 91 | −246.31472 | −5.9297 −5.9269 | −0.003 | 0.0112 |
| Our DFT code | r2scan+rvv10 (spin) | 500 | Yb2Os3S8O24 | 13.875 | 76 | −246.29621 | −5.9239 −5.9184 | −0.356 | 0.0011 |
| Our DFT code | r2scan+rvv10 (spin) | 500 | Yb2Os3S8O24 | 14.014 | 76 | −246.28787 | −5.9336 −5.9272 | −0.694 | 0.0015 |
| Our DFT code | r2scan+rvv10 (spin) | 500 | Yb2Os3S8O24 | 14.014 | 76 | −246.28459 | −5.9509 −5.9453 | −0.735 | 0.0020 |
| Our DFT code | r2scan+rvv10 (spin) | 500 | Yb2Os3S8O24 | 13.874 | 76 | −246.28781 | −5.9265 −5.9212 | −0.467 | 0.0014 |
| Our DFT code | r2scan+rvv10 (spin) | 500 | Yb2Os3S8O24 | 13.874 | 76 | −246.28120 | −5.9443 −5.9375 | −0.524 | 0.0013 |
| Our DFT code | r2scan+rvv10 (spin) | 500 | Yb2Os3S8O24 | 13.874 | 76 | −246.29272 | −5.9147 −5.9092 | −0.319 | 0.0023 |
| Our DFT code | r2scan+rvv10 (spin) | 500 | Yb2Os3S8O24 | 13.901 | 76 | −246.29850 | −5.9144 −5.9087 | −0.340 | 0.0022 |
| Our DFT code | r2scan+rvv10 (spin) | 500 | Yb2Os3S8O24 | 14.149 | 76 | −246.06663 | −5.8856 −5.8800 | −1.214 | 0.0011 |
| Our DFT code | r2scan+rvv10 (spin) | 500 | Yb2Os3S8O24 | 14.189 | 76 | −246.06782 | −5.8912 −5.8856 | −1.271 | 0.0017 |
| Our DFT code | r2scan+rvv10 (spin) | 500 | Yb2Os3S8O24 | 14.557 | 76 | −245.41188 | −5.8809 −5.8772 | −2.043 | 0.0063 |
| Our DFT code | r2scan+rvv10 (spin) | 500 | Yb2Os3S8O24 | 14.632 | 76 | −245.41684 | −5.8902 −5.8866 | −2.142 | 0.0064 |
| Our DFT code | r2scan+rvv10 (spin) | 500 | Yb2Os3S8O24 | 15.060 | 76 | −244.70135 | −5.8501 −5.8495 | −2.201 | 0.0095 |
| Our DFT code | r2scan+rvv10 (spin) | 500 | Yb2Os3S8O24 | 14.791 | 76 | −244.81361 |  | −2.104 | 0.0067 |
| Our DFT code | r2scan+rvv10 (spin) | 500 | Yb2Os3S8O24 | 14.230 | 76 | −244.82559 |  | −1.430 | 0.0081 |
| Our DFT code | r2scan+rvv10 (spin) | 500 | Yb2Os3S8O24 | 14.497 | 76 | −244.87641 |  | −1.863 | 0.0087 |
| Our DFT code | r2scan+rvv10 (spin) | 500 | Yb2Os3S8O24 | 14.439 | 76 | −244.88708 |  | −1.797 | 0.0103 |
| Our DFT code | r2scan+rvv10 (spin) | 500 | Yb2Os3S8O24 | 14.264 | 76 | −244.89224 |  | −1.447 | 0.0070 |
| Our DFT code | r2scan+rvv10 (spin) | 500 | Yb2Os3S8O24 | 14.319 | 76 | −244.89481 |  | −1.580 | 0.0033 |
| Our DFT code | r2scan+rvv10 (spin) | 500 | Yb2Os3S8O24 | 14.412 | 76 | −245.78431 | −5.8906 −5.8862 | −1.783 | 0.0061 |
| Our DFT code | r2scan+rvv10 (spin) | 500 | Yb2Os3S8O24 | 14.424 | 76 | −245.78622 | −5.8853 −5.8810 | −1.754 | 0.0052 |
| Our DFT code | r2scan+rvv10 (spin) | 500 | Yb2Os3S8O24 | 14.848 | 76 | −245.06185 | −5.8538 −5.8524 | −1.920 | 0.0085 |
| Our DFT code | r2scan+rvv10 (spin) | 500 | Yb2Os3S8O24 | 14.661 | 76 | −245.11188 | −5.8468 −5.8457 | −1.810 | 0.0080 |
| Our DFT code | r2scan+rvv10 (spin) | 500 | Yb2Os3S8O24 | 14.475 | 76 | −245.12057 | −5.8675 −5.8675 | −1.712 | 0.0099 |
| Our DFT code | r2scan+rvv10 (spin) | 500 | Yb2Os3S8O24 | 14.491 | 76 | −245.12710 | −5.8850 −5.8833 | −1.791 | 0.0044 |
| Our DFT code | r2scan+rvv10 (spin) | 500 | Yb2Os3S8O24 | 14.429 | 76 | −245.12297 | −5.9028 −5.9023 | −1.658 | 0.0054 |
| Our DFT code | r2scan+rvv10 (spin) | 500 | Yb2Os3S8O24 | 14.449 | 76 | −245.12985 | −5.8980 −5.8973 | −1.726 | 0.0098 |
| Our DFT code | r2scan+rvv10 (spin) | 500 | Yb2Os3S8O24 | 14.437 | 76 | −245.13021 | −5.8983 −5.8976 | −1.716 | 0.0067 |
| Our DFT code | r2scan+rvv10 (spin) | 500 | Yb2Os3S8O24 | 14.528 | 76 | −245.61071 | −5.8918 −5.8878 | −1.985 | 0.0084 |
| Our DFT code | r2scan+rvv10 (spin) | 500 | Yb2Os3S8O24 | 14.553 | 76 | −245.61254 | −5.8886 −5.8847 | −1.984 | 0.0108 |
| Our DFT code | r2scan+rvv10 (spin) | 500 | Yb2Os3S8O24 | 14.735 | 76 | −245.23460 | −5.8666 −5.8646 | −1.874 | 0.0104 |
| Our DFT code | r2scan+rvv10 (spin) | 500 | Yb2Os3S8O24 | 14.590 | 76 | −245.26562 | −5.8709 −5.8696 | −1.752 | 0.0060 |
| Our DFT code | r2scan+rvv10 (spin) | 500 | Yb2Os3S8O24 | 14.366 | 76 | −245.27834 | −5.8898 −5.8878 | −1.539 | 0.0099 |
| Our DFT code | r2scan+rvv10 (spin) | 500 | Yb2Os3S8O24 | 14.421 | 76 | −245.28040 | −5.8898 −5.8881 | −1.615 | 0.0102 |
| Our DFT code | r2scan+rvv10 (spin) | 500 | Yb2Os3S8O24 | 14.405 | 76 | −245.28065 | −5.8926 −5.8911 | −1.593 | 0.0093 |
